# Phonons of CaO in DFT: Ca9Ge4Kr5O27

Calculated with VASP (r²SCAN+rVV10) and phonopy.

## The displacements

| Run | Atom | Displacement (Å) | Energy above the undisplaced cell (meV) | Restoring force over displacement (eV/Å²) | Electronic steps |
| --- | --- | --- | --- | --- | --- |
| 1 | O 1 | 0.0000 0.0141 0.0141 | 1.48 | 7.439 | 13 |
| 2 | Ca 28 | 0.0000 0.0141 0.0141 | 1.85 | 9.278 | 13 |
| 3 | O 1 | 0.0000 −0.0141 −0.0141 | 1.48 | 7.445 | 13 |
| 4 | Ca 28 | 0.0000 −0.0141 −0.0141 | 1.86 | 9.247 | 9 |

## The run that the report quotes

```
DAV:   7    -0.648111030493E+03   -0.24575E-04   -0.85171E-04   848   0.121E-01    0.378E-01
DAV:   8    -0.648111033852E+03   -0.33583E-05   -0.36292E-05   728   0.229E-02    0.335E-01
DAV:   9    -0.648111022038E+03    0.11813E-04   -0.37394E-05   816   0.238E-02    0.136E-01
DAV:  10    -0.648111040489E+03   -0.18450E-04   -0.69144E-05   848   0.291E-02    0.214E-01
DAV:  11    -0.648111043193E+03   -0.27043E-05   -0.41826E-06   472   0.138E-02    0.140E-01
DAV:  12    -0.648111045105E+03   -0.19121E-05   -0.23417E-05   680   0.155E-02    0.610E-02
DAV:  13    -0.648111046494E+03   -0.13892E-05   -0.14314E-06   424   0.822E-03
   1 F= -.64811105E+03 E0= -.64811105E+03  d E =-.180531E-37
```

```
  FREE ENERGIE OF THE ION-ELECTRON SYSTEM (eV)
  ---------------------------------------------------
  free  energy   TOTEN  =      -648.11104649 eV

  energy  without entropy=     -648.11104649  energy(sigma->0) =     -648.11104649
 POSITION                                       TOTAL-FORCE (eV/Angst)
 -----------------------------------------------------------------------------------
      0.00000      0.00000      0.00000        -0.007299     -0.004810     -0.004810
      0.00000      2.38845      2.38845        -0.000055      0.014535      0.014535
      0.00000      4.77691      4.77691         0.007715     -0.004749     -0.004749
      2.38845      0.00000      2.38845        -0.000000      0.010395      0.014586
      2.38845      2.38845      4.77691        -0.000000      0.014337      0.013414
      2.38845      4.77691      7.16536        -0.000000     -0.007995     -0.008038
      4.77691      0.00000      4.77691         0.000124      0.002746      0.002744
      4.77691      2.38845      7.16536        -0.004768      0.000136     -0.003380
      4.77691      4.77691      9.55382         0.004813     -0.003236      0.000177
      2.38845      2.38845      0.00000        -0.000000      0.014586      0.010395
      2.38845      4.77691      2.38845        -0.000000      0.013414      0.014337
      2.38845      7.16536      4.77691        -0.000000     -0.008038     -0.007995
      4.77691      2.38845      2.38845         0.000055      0.014535      0.014535
      4.77691      4.77691      4.77691        -0.007715     -0.004749     -0.004749
      4.77691      7.16536      7.16536         0.007299     -0.004810     -0.004810
      7.16536      2.38845      4.77691        -0.004813      0.000177     -0.003236
      7.16536      4.77691      7.16536        -0.000124      0.002744      0.002746
      7.16536      7.16536      9.55382         0.004768     -0.003380      0.000136
      4.77691      4.77691      0.00000         0.000124      0.002744      0.002746
      4.77691      7.16536      2.38845        -0.004768     -0.003380      0.000136
      4.77691      9.55382      4.77691         0.004813      0.000177     -0.003236
      7.16536      4.77691      2.38845        -0.004813     -0.003236      0.000177
      7.16536      7.16536      4.77691        -0.000124      0.002746      0.002744
      7.16536      9.55382      7.16536         0.004768      0.000136     -0.003380
      9.55382      4.77691      4.77691        -0.000000      0.001353      0.001353
      9.55382      7.16536      7.16536        -0.000000      0.001447      0.001447
      9.55382      9.55382      9.55382        -0.000000     -0.004266     -0.004266
      2.38845      2.40260      2.40260        -0.000000     -0.131210     -0.131210
      2.38845      4.77691      4.77691        -0.000000      0.031359      0.031359
      2.38845      7.16536      7.16536        -0.000000      0.030203      0.030203
      4.77691      2.38845      4.77691         0.021244     -0.006164      0.009573
      4.77691      4.77691      7.16536        -0.000114      0.003178      0.003432
      4.77691      7.16536      9.55382        -0.021454      0.009356     -0.005882
      7.16536      2.38845      7.16536         0.021454     -0.005882      0.009356
      7.16536      4.77691      9.55382        -0.021244      0.009573     -0.006164
      7.16536      7.16536     11.94227         0.000114      0.003432      0.003178
      4.77691      4.77691      2.38845         0.021244      0.009573     -0.006164
      4.77691      7.16536      4.77691        -0.000114      0.003432      0.003178
      4.77691      9.55382      7.16536        -0.021454     -0.005882      0.009356
      7.16536      4.77691      4.77691         0.003508     -0.000394     -0.000394
      7.16536      7.16536      7.16536        -0.003958     -0.000448     -0.000448
      7.16536      9.55382      9.55382        -0.000447      0.000912      0.000912
      9.55382      4.77691      7.16536        -0.000000     -0.012228     -0.011754
      9.55382      7.16536      9.55382        -0.000000      0.010564      0.000917
      9.55382      9.55382     11.94227        -0.000000      0.000808      0.010653
      7.16536      7.16536      2.38845         0.021454      0.009356     -0.005882
      7.16536      9.55382      4.77691        -0.021244     -0.006164      0.009573
      7.16536     11.94227      7.16536         0.000114      0.003178      0.003432
      9.55382      7.16536      4.77691        -0.000000     -0.011754     -0.012228
      9.55382      9.55382      7.16536        -0.000000      0.000917      0.010564
      9.55382     11.94227      9.55382        -0.000000      0.010653      0.000808
     11.94227      7.16536      7.16536         0.003958     -0.000448     -0.000448
     11.94227      9.55382      9.55382         0.000447      0.000912      0.000912
     11.94227     11.94227     11.94227        -0.003508     -0.000394     -0.000394
 -----------------------------------------------------------------------------------
    total drift:                                0.000000      0.004123      0.004123
```

## Frequencies at the wave vectors that the supercell holds, in THz

(−0.333, −0.333, −0.333): 4.87 4.87 9.10 9.41 9.41 15.86

(−0.333, 0.000, −0.333): 5.28 5.28 8.50 9.15 9.15 13.64

(0.333, 0.333, −0.333): 6.02 8.22 9.06 9.56 10.87 12.51

Further known sources of error: the mesh of k-points or wave vectors.
